# A pull to the peak of the stress for F2-1: MgHg2B12O21

Its self-consistent runs, the preliminary ones and those for corrections included. Energies and band edges depend on the cutoff and k-points, and different programs and functionals share no zero. A gap that is reported also takes in k-points off these meshes
| Program | Functional | Cutoff (eV) | Cell | Å³/atom | k-points | Energy (eV) | Band edges on its mesh (eV) | Pressure (GPa) | Largest force (eV/Å) |
| --- | --- | --- | --- | --- | --- | --- | --- | --- | --- |
| Our DFT code | r2scan+rvv10 | 500 | Mg1Hg2B12O21 | 9.353 | 6 | −43416.04416 | 5.4319 8.6093 | −0.004 | 0.0080 |
| Our DFT code | r2scan+rvv10 | 500 | Mg1Hg2B12O21 | 9.353 | 19 | −43416.04424 | 5.4319 8.6093 | −0.004 | 0.0080 |
| Our DFT code | r2scan+rvv10 | 500 | Mg1Hg2B12O21 | 9.394 | 13 | −43416.02340 | 5.3569 8.4917 | −0.228 | 0.0018 |
| Our DFT code | r2scan+rvv10 | 500 | Mg1Hg2B12O21 | 9.527 | 13 | −43416.00224 | 5.1913 8.3237 | −2.023 | 0.0006 |
| Our DFT code | r2scan+rvv10 | 500 | Mg1Hg2B12O21 | 9.421 | 13 | −43416.02489 | 5.3220 8.4570 | −0.606 | 0.0012 |
| Our DFT code | r2scan+rvv10 | 500 | Mg1Hg2B12O21 | 9.625 | 13 | −43415.74862 | 5.0126 8.0014 | −2.229 | 0.0008 |
| Our DFT code | r2scan+rvv10 | 500 | Mg1Hg2B12O21 | 9.632 | 13 | −43415.74865 | 5.0040 7.9932 | −2.321 | 0.0014 |
| Our DFT code | r2scan+rvv10 | 500 | Mg1Hg2B12O21 | 9.906 | 13 | −43414.90129 | 4.7101 7.3272 | −4.318 | 0.0069 |
| Our DFT code | r2scan+rvv10 | 500 | Mg1Hg2B12O21 | 9.918 | 13 | −43414.90162 | 4.6956 7.3132 | −4.485 | 0.0098 |
| Our DFT code | r2scan+rvv10 | 500 | Mg1Hg2B12O21 | 10.199 | 13 | −43413.55175 | 4.4290 6.5944 | −6.177 | 0.0063 |
| Our DFT code | r2scan+rvv10 | 500 | Mg1Hg2B12O21 | 10.220 | 13 | −43413.55266 | 4.4036 6.5707 | −6.451 | 0.0087 |
| Our DFT code | r2scan+rvv10 | 500 | Mg1Hg2B12O21 | 10.518 | 13 | −43411.75944 | 4.1454 5.7568 | −7.893 | 0.0092 |
| Our DFT code | r2scan+rvv10 | 500 | Mg1Hg2B12O21 | 10.536 | 13 | −43411.76033 | 4.1232 5.7401 | −8.109 | 0.0086 |
| Our DFT code | r2scan+rvv10 | 500 | Mg1Hg2B12O21 | 10.850 | 13 | −43409.83486 | 3.8733 4.5772 | −5.068 | 0.0023 |
| Our DFT code | r2scan+rvv10 | 500 | Mg1Hg2B12O21 | 10.850 | 17 | −43409.83484 | 3.8741 4.5772 | −5.068 | 0.0023 |
| Our DFT code | r2scan+rvv10 | 500 | Mg1Hg2B12O21 | 10.938 | 17 | −43409.85424 | 3.7903 4.5344 | −5.549 | 0.0062 |
| Our DFT code | r2scan+rvv10 | 500 | Mg1Hg2B12O21 | 10.992 | 17 | −43409.85786 | 3.7394 4.5140 | −5.781 | 0.0052 |
| Our DFT code | r2scan+rvv10 | 500 | Mg1Hg2B12O21 | 10.379 | 13 | −43412.70745 | 4.2618 6.1688 | −7.308 | 0.0035 |
| Our DFT code | r2scan+rvv10 | 500 | Mg1Hg2B12O21 | 10.694 | 13 | −43410.72759 | 3.9930 5.2739 | −8.592 | 0.0030 |
| Our DFT code | r2scan+rvv10 | 500 | Mg1Hg2B12O21 | 10.705 | 13 | −43410.72781 | 3.9801 5.2624 | −8.714 | 0.0046 |
| Our DFT code | r2scan+rvv10 | 500 | Mg1Hg2B12O21 | 10.621 | 13 | −43411.25342 | 4.0527 5.5146 | −8.435 | 0.0042 |
| Our DFT code | r2scan+rvv10 | 500 | Mg1Hg2B12O21 | 10.789 | 13 | −43410.22391 | 3.8944 4.6768 | −6.117 | 0.0095 |
| Our DFT code | r2scan+rvv10 | 500 | Mg1Hg2B12O21 | 10.789 | 17 | −43410.22396 | 3.8934 4.6768 | −6.117 | 0.0095 |
| Our DFT code | r2scan+rvv10 | 500 | Mg1Hg2B12O21 | 10.835 | 17 | −43410.22901 | 3.8492 4.6475 | −6.392 | 0.0056 |
| Our DFT code | r2scan+rvv10 | 500 | Mg1Hg2B12O21 | 10.857 | 17 | −43410.22986 | 3.8291 4.6351 | −6.430 | 0.0084 |
